# Ordering by a cluster expansion and Monte Carlo: Ca3Sc2P4O16

DFT here is VASP in r²SCAN+rVV10.

## The cells

The lattice of Ca3Sc2P4O16 (F3), in its primitive cell (Å, degrees and fractional coordinates), with the shared sites' fillings Ca 0.6, Sc 0.4
P1; a 4.846, b 8.755, c 8.810, α 116.9, β 94.4, γ 103.2
Ca/Sc 0.070 0.022 0.262
Ca/Sc 0.435 0.747 0.359
Ca/Sc 0.820 0.724 0.750
Ca/Sc 0.660 0.291 0.665
Ca/Sc 0.132 0.267 0.040
P 0.496 0.967 0.034
P 0.070 0.016 0.599
P 0.741 0.550 0.041
P 0.180 0.449 0.483
O 0.919 0.842 0.582
O 0.273 0.815 0.896
O 0.977 0.711 0.183
O 0.945 0.474 0.590
O 0.582 0.936 0.183
O 0.201 0.158 0.777
O 0.056 0.373 0.299
O 0.661 0.574 0.884
O 0.377 0.125 0.110
O 0.858 0.068 0.517
O 0.479 0.521 0.123
O 0.321 0.322 0.501
O 0.832 0.377 0.960
O 0.400 0.622 0.536
O 0.768 0.005 0.973
O 0.308 0.997 0.494

The last line of VASP's OSZICAR on the fine mesh, in eV for the primitive cell
F3-1, 25 atoms: 1 F= -.26918901E+03 E0= -.26918901E+03  d E =-.211463E-44
O2, 50 atoms: 1 F= -.53804925E+03 E0= -.53804925E+03  d E =-.110088E-26
O3, 50 atoms: 1 F= -.53796555E+03 E0= -.53796555E+03  d E =-.103995E-51
O4, 50 atoms: 1 F= -.53790121E+03 E0= -.53790121E+03  d E =-.402382E-24
O5, 25 atoms: 1 F= -.26888938E+03 E0= -.26888938E+03  d E =-.912943E-17
O6, 50 atoms: 1 F= -.53769194E+03 E0= -.53769194E+03  d E =-.285802E-32
O7, 25 atoms: 1 F= -.26857441E+03 E0= -.26857441E+03  d E =-.397100E-22
O8, 25 atoms: 1 F= -.26849996E+03 E0= -.26849996E+03  d E =-.151144E-43
O9, 25 atoms: 1 F= -.26838357E+03 E0= -.26838357E+03  d E =-.561646E-28
O10, 25 atoms: 1 F= -.26833296E+03 E0= -.26833296E+03  d E =-.629814E-51
O11, 25 atoms: 1 F= -.26831195E+03 E0= -.26831195E+03  d E =-.270954E-53
O12, 25 atoms: 1 F= -.26814949E+03 E0= -.26814949E+03  d E =-.206537E-13
O13, 25 atoms: 1 F= -.26806880E+03 E0= -.26806880E+03  d E =-.390899E-40

Orderings in DFT, in meV per atom from the lowest. Those without an earlier name are named O with their rank
| Ordering | Atoms | Space group | Volume (Å³/atom) | Gap in r²SCAN+rVV10 (eV) | DFT | Predicted with it left out |
| --- | --- | --- | --- | --- | --- | --- |
| F3-1 | 25 | P1 | 12.59 | 5.128 | 0.00 | −2.47 |
| O2 | 50 | P1 | 12.51 | 4.765 | 6.58 | 3.64 |
| O3 | 50 | P1 | 12.68 | 4.571 | 8.25 | 17.52 |
| O4 | 50 | P1 | 12.48 | 4.658 | 9.54 | 9.87 |
| O5 | 25 | P1 | 12.54 | 4.833 | 11.99 | 14.07 |
| O6 | 50 | P1 | 12.57 | 4.742 | 13.72 | 13.62 |
| O7 | 25 | P1 | 12.27 | 4.152 | 24.58 | 22.76 |
| O8 | 25 | P1 | 12.61 | 4.730 | 27.56 | 28.79 |
| O9 | 25 | P1 | 13.02 | 4.826 | 32.22 | 32.34 |
| O10 | 25 | P1 | 12.73 | 4.696 | 34.24 | 24.84 |
| O11 | 25 | P1 | 12.99 | 4.787 | 35.08 | 35.17 |
| O12 | 25 | P1 | 13.02 | 4.711 | 41.58 | 37.73 |
| O13 | 25 | P1 | 12.84 | 4.777 | 44.81 | 46.30 |

## The lowest new orderings as DFT relaxed them

O2: a 8.687, b 8.749, c 9.678, α 95.1, β 102.9, γ 116.7
Ca 0.027 0.270 0.028
Ca 0.764 0.347 0.238
Ca 0.730 0.748 0.384
Sc 0.296 0.652 0.329
Sc 0.260 0.044 0.054
P 0.983 0.044 0.252
P 0.010 0.608 0.039
P 0.523 0.025 0.360
P 0.440 0.474 0.082
O 0.856 0.584 0.438
O 0.829 0.875 0.148
O 0.693 0.170 0.472
O 0.461 0.580 0.468
O 0.926 0.184 0.276
O 0.153 0.799 0.090
O 0.320 0.282 1.000
O 0.539 0.862 0.307
O 0.142 0.122 0.188
O 0.112 0.533 0.438
O 0.482 0.108 0.231
O 0.320 0.515 0.160
O 0.355 0.935 0.416
O 0.609 0.501 0.191
O 0.037 0.003 0.403
O 0.021 0.524 0.172
Ca 0.011 0.251 0.542
Ca 0.748 0.365 0.726
Sc 0.724 0.750 0.924
Ca 0.279 0.660 0.826
Sc 0.277 0.045 0.575
P 0.963 0.025 0.742
P 0.031 0.607 0.534
P 0.557 0.043 0.878
P 0.457 0.487 0.599
O 0.820 0.580 0.973
O 0.815 0.893 0.613
O 0.717 0.197 0.991
O 0.484 0.595 0.974
O 0.936 0.186 0.775
O 0.170 0.794 0.617
O 0.429 0.299 0.550
O 0.591 0.886 0.848
O 0.144 0.097 0.704
O 0.048 0.511 0.924
O 0.515 0.105 0.737
O 0.307 0.475 0.661
O 0.384 0.966 0.926
O 0.641 0.583 0.718
O 0.979 0.953 0.886
O 0.994 0.494 0.647
Energy 6.58 meV per atom.

O3: a 8.761, b 8.860, c 9.803, α 92.8, β 106.9, γ 117.0
Ca 0.023 0.270 0.045
Ca 0.770 0.359 0.242
Ca 0.721 0.735 0.382
Ca 0.303 0.665 0.341
Sc 0.246 0.043 0.054
P 0.968 0.027 0.249
P 0.983 0.601 0.025
P 0.538 0.047 0.369
P 0.421 0.471 0.078
O 0.876 0.588 0.443
O 0.798 0.869 0.144
O 0.721 0.197 0.480
O 0.479 0.545 0.449
O 0.940 0.184 0.274
O 0.154 0.777 0.045
O 0.293 0.277 0.003
O 0.562 0.894 0.327
O 0.124 0.087 0.188
O 0.116 0.511 0.454
O 0.487 0.121 0.233
O 0.309 0.520 0.148
O 0.383 0.983 0.433
O 0.600 0.500 0.184
O 0.020 0.979 0.401
O 0.007 0.539 0.168
Ca 0.043 0.253 0.535
Sc 0.786 0.319 0.701
Sc 0.685 0.745 0.914
Ca 0.268 0.701 0.871
Sc 0.269 0.040 0.579
P 0.942 0.010 0.738
P 0.051 0.601 0.543
P 0.556 0.070 0.888
P 0.499 0.478 0.589
O 0.806 0.604 0.966
O 0.783 0.871 0.614
O 0.720 0.213 0.009
O 0.453 0.583 0.962
O 0.920 0.173 0.765
O 0.196 0.789 0.623
O 0.332 0.293 0.560
O 0.574 0.907 0.867
O 0.119 0.075 0.700
O 0.985 0.474 0.910
O 0.537 0.137 0.743
O 0.505 0.597 0.711
O 0.376 0.007 0.917
O 0.671 0.459 0.638
O 0.964 0.949 0.887
O 0.026 0.495 0.665
Energy 8.25 meV per atom.

O5: a 4.816, b 8.760, c 8.684, α 116.2, β 94.1, γ 103.4
Ca 0.074 0.035 0.265
Ca 0.459 0.765 0.350
Ca 0.796 0.725 0.746
Sc 0.647 0.295 0.666
Sc 0.133 0.261 0.045
P 0.503 0.969 0.033
P 0.075 0.034 0.611
P 0.738 0.533 0.037
P 0.173 0.442 0.483
O 0.893 0.853 0.575
O 0.287 0.818 0.876
O 0.966 0.701 0.176
O 0.942 0.461 0.599
O 0.556 0.928 0.186
O 0.236 0.166 0.799
O 0.022 0.329 0.288
O 0.630 0.545 0.872
O 0.395 0.136 0.110
O 0.873 0.115 0.544
O 0.477 0.493 0.122
O 0.354 0.330 0.515
O 0.848 0.365 0.950
O 0.367 0.621 0.519
O 0.805 0.012 0.982
O 0.319 0.020 0.504
Energy 11.99 meV per atom.

O7: a 4.835, b 8.540, c 8.736, α 115.1, β 96.3, γ 104.4
Ca 0.078 0.011 0.241
Sc 0.473 0.784 0.362
Ca 0.741 0.705 0.727
Ca 0.715 0.309 0.685
Sc 0.146 0.260 0.047
P 0.495 0.945 0.014
P 0.061 0.024 0.595
P 0.771 0.553 0.075
P 0.154 0.452 0.476
O 0.861 0.840 0.563
O 0.284 0.794 0.846
O 0.018 0.712 0.229
O 0.875 0.464 0.537
O 0.523 0.896 0.166
O 0.147 0.175 0.783
O 0.078 0.300 0.285
O 0.730 0.595 0.924
O 0.400 0.117 0.087
O 0.870 0.071 0.477
O 0.488 0.528 0.146
O 0.346 0.407 0.592
O 0.833 0.370 0.001
O 0.330 0.632 0.480
O 0.809 0.996 0.982
O 0.344 0.013 0.529
Energy 24.58 meV per atom.

O8: a 4.862, b 8.673, c 8.789, α 116.3, β 94.5, γ 103.8
Ca 0.072 0.038 0.259
Ca 0.448 0.761 0.348
Sc 0.822 0.722 0.748
Sc 0.631 0.288 0.671
Ca 0.125 0.264 0.036
P 0.486 0.951 0.030
P 0.080 0.028 0.608
P 0.748 0.554 0.029
P 0.179 0.450 0.499
O 0.939 0.848 0.601
O 0.223 0.803 0.892
O 0.994 0.714 0.166
O 0.933 0.473 0.605
O 0.566 0.913 0.181
O 0.279 0.177 0.780
O 0.044 0.353 0.307
O 0.640 0.576 0.869
O 0.410 0.127 0.109
O 0.835 0.088 0.551
O 0.498 0.518 0.116
O 0.324 0.323 0.529
O 0.840 0.381 0.930
O 0.409 0.632 0.558
O 0.759 0.965 0.948
O 0.284 0.004 0.480
Energy 27.56 meV per atom.

O9: a 4.993, b 8.577, c 8.912, α 116.2, β 91.1, γ 105.7
Ca 0.074 0.052 0.273
Sc 0.411 0.775 0.333
Sc 0.922 0.734 0.785
Ca 0.628 0.287 0.668
Ca 0.143 0.269 0.035
P 0.518 0.948 0.036
P 0.042 0.015 0.601
P 0.761 0.554 0.052
P 0.164 0.454 0.469
O 0.954 0.855 0.638
O 0.306 0.781 0.889
O 0.015 0.704 0.184
O 0.951 0.494 0.596
O 0.560 0.917 0.192
O 0.170 0.198 0.757
O 0.002 0.315 0.291
O 0.711 0.596 0.903
O 0.402 0.108 0.091
O 0.789 0.015 0.499
O 0.499 0.553 0.142
O 0.345 0.360 0.518
O 0.789 0.363 0.968
O 0.330 0.634 0.469
O 0.810 0.975 0.977
O 0.271 0.996 0.485
Energy 32.22 meV per atom.

O10: a 4.809, b 8.905, c 8.870, α 118.3, β 92.5, γ 104.3
Sc 0.070 0.022 0.289
Ca 0.466 0.740 0.381
Ca 0.812 0.730 0.767
Ca 0.652 0.285 0.664
Sc 0.122 0.272 0.041
P 0.494 0.985 0.031
P 0.082 0.003 0.599
P 0.753 0.553 0.043
P 0.160 0.443 0.474
O 0.954 0.820 0.576
O 0.300 0.802 0.897
O 0.965 0.735 0.186
O 0.918 0.466 0.580
O 0.653 0.983 0.188
O 0.224 0.154 0.785
O 0.046 0.393 0.286
O 0.628 0.559 0.887
O 0.292 0.105 0.115
O 0.847 0.044 0.513
O 0.504 0.498 0.130
O 0.264 0.288 0.470
O 0.902 0.404 0.967
O 0.416 0.613 0.549
O 0.730 0.057 0.950
O 0.316 0.998 0.483
Energy 34.24 meV per atom.

O11: a 4.738, b 9.088, c 8.592, α 114.2, β 94.1, γ 102.1
Sc 0.031 0.093 0.286
Ca 0.440 0.754 0.342
Ca 0.805 0.738 0.760
Sc 0.649 0.317 0.686
Ca 0.179 0.261 0.029
P 0.510 0.954 0.049
P 0.049 0.036 0.585
P 0.763 0.531 0.036
P 0.167 0.445 0.489
O 0.868 0.885 0.598
O 0.312 0.818 0.888
O 0.026 0.668 0.150
O 0.942 0.478 0.612
O 0.628 0.902 0.189
O 0.280 0.159 0.746
O 0.007 0.329 0.300
O 0.635 0.553 0.877
O 0.365 0.096 0.147
O 0.837 0.129 0.540
O 0.522 0.508 0.140
O 0.332 0.324 0.519
O 0.835 0.358 0.935
O 0.375 0.607 0.514
O 0.805 0.027 0.007
O 0.207 0.983 0.428
Energy 35.08 meV per atom.

O12: a 4.884, b 8.758, c 8.667, α 114.7, β 97.3, γ 98.6
Ca 0.057 0.075 0.288
Sc 0.417 0.750 0.326
Ca 0.849 0.778 0.760
Sc 0.718 0.353 0.676
Ca 0.163 0.263 0.038
P 0.502 0.947 0.055
P 0.031 0.005 0.587
P 0.757 0.539 0.032
P 0.180 0.463 0.480
O 0.798 0.839 0.510
O 0.295 0.807 0.899
O 0.019 0.657 0.168
O 0.970 0.504 0.604
O 0.577 0.891 0.204
O 0.144 0.052 0.774
O 0.018 0.342 0.296
O 0.695 0.589 0.882
O 0.393 0.112 0.143
O 0.902 0.149 0.565
O 0.506 0.528 0.121
O 0.370 0.357 0.533
O 0.796 0.351 0.924
O 0.354 0.630 0.495
O 0.791 0.996 0.012
O 0.263 0.976 0.478
Energy 41.58 meV per atom.

O13: a 4.804, b 8.797, c 8.618, α 113.5, β 95.6, γ 101.5
Sc 0.044 0.100 0.292
Sc 0.435 0.753 0.335
Ca 0.817 0.745 0.760
Ca 0.642 0.305 0.682
Ca 0.197 0.268 0.037
P 0.513 0.946 0.056
P 0.045 0.016 0.573
P 0.778 0.541 0.051
P 0.141 0.456 0.474
O 0.831 0.849 0.546
O 0.315 0.814 0.892
O 0.054 0.668 0.173
O 0.931 0.496 0.595
O 0.623 0.889 0.196
O 0.221 0.120 0.755
O 0.984 0.330 0.285
O 0.683 0.582 0.901
O 0.375 0.094 0.153
O 0.868 0.119 0.516
O 0.536 0.538 0.159
O 0.322 0.343 0.509
O 0.811 0.356 0.965
O 0.333 0.623 0.484
O 0.811 0.018 0.019
O 0.257 0.982 0.444
Energy 44.81 meV per atom.

## Every temperature

Canonical Monte Carlo (mchammer), cooling 16 boxes of 12×6×6 cells with 2160 shared sites, for about 71 kept sweeps at each temperature. Energies are from the lowest ordering in DFT, and ± is the standard error over the boxes. Vibrations are left out. The random limit has 29.84 meV per atom (its height over that ordering's fitted energy varies by ± 1.90 over refits), and an entropy of 0.1346 k per atom, from which the rest is integrated. Its error grows on cooling, and can take it below zero
| T (K) | Energy (meV/atom) | Heat capacity (k per shared site) | Entropy (k/atom) | Free energy (meV/atom) |
| --- | --- | --- | --- | --- |
| 40000 | 28.92 ± 0.03 | 0.002 ± 0.000 | 0.1345 | −434.58 |
| 16000 | 27.20 ± 0.03 | 0.012 ± 0.001 | 0.1336 | −157.00 |
| 9000 | 24.76 ± 0.03 | 0.039 ± 0.003 | 0.1311 | −76.95 |
| 6000 | 21.82 ± 0.03 | 0.090 ± 0.004 | 0.1264 | −43.53 |
| 4000 | 17.51 ± 0.03 | 0.181 ± 0.012 | 0.1160 | −22.47 |
| 3000 | 13.40 ± 0.03 | 0.303 ± 0.022 | 0.1021 | −12.99 |
| 2400 | 10.04 ± 0.03 | 0.350 ± 0.015 | 0.0874 | −8.05 |
| 2216 | 8.78 ± 0.03 | 0.376 ± 0.020 | 0.0811 | −6.71 |
| 2131 | 8.19 ± 0.02 | 0.409 ± 0.015 | 0.0779 | −6.12 |
| 2045 | 7.57 ± 0.02 | 0.389 ± 0.013 | 0.0745 | −5.56 |
| 2000 | 7.22 ± 0.02 | 0.437 ± 0.015 | 0.0725 | −5.27 |
| 1960 | 6.92 ± 0.02 | 0.414 ± 0.013 | 0.0707 | −5.03 |
| 1875 | 6.25 ± 0.02 | 0.415 ± 0.015 | 0.0667 | −4.52 |
| 1790 | 5.60 ± 0.02 | 0.461 ± 0.012 | 0.0626 | −4.05 |
| 1700 | 4.90 ± 0.01 | 0.445 ± 0.009 | 0.0579 | −3.58 |
| 1619 | 4.24 ± 0.01 | 0.437 ± 0.016 | 0.0533 | −3.19 |
| 1534 | 3.63 ± 0.02 | 0.444 ± 0.018 | 0.0488 | −2.82 |
| 1450 | 2.98 ± 0.02 | 0.423 ± 0.022 | 0.0437 | −2.48 |
| 1364 | 2.34 ± 0.02 | 0.394 ± 0.032 | 0.0384 | −2.18 |
| 1200 | 1.22 ± 0.02 | 0.327 ± 0.023 | 0.0283 | −1.70 |
| 1050 | 0.39 ± 0.02 | 0.222 ± 0.034 | 0.0197 | −1.39 |
| 900 | −0.27 ± 0.02 | 0.131 ± 0.027 | 0.0117 | −1.18 |
| 780 | −0.60 ± 0.03 | 0.061 ± 0.016 | 0.0073 | −1.08 |
| 680 | −0.75 ± 0.02 | 0.033 ± 0.003 | 0.0048 | −1.03 |
| 600 | −0.87 ± 0.02 | 0.026 ± 0.011 | 0.0027 | −1.00 |
| 520 | −0.92 ± 0.01 | 0.006 ± 0.003 | 0.0016 | −0.99 |
| 450 | −0.96 ± 0.01 | 0.015 ± 0.007 | 0.0007 | −0.98 |
| 390 | −0.97 ± 0.01 | 0.001 ± 0.001 | 0.0003 | −0.98 |
| 340 | −0.98 ± 0.01 | 0.004 ± 0.001 | 0.0000 | −0.98 |
| 300 | −0.99 ± 0.01 | 0.001 ± 0.001 | −0.0003 | −0.98 |
| 260 | −1.00 ± 0.00 | 0.010 ± 0.006 | −0.0008 | −0.98 |
| 225 | −1.01 ± 0.00 | 0.001 ± 0.001 | −0.0011 | −0.98 |
| 195 | −1.01 ± 0.00 | 0.005 ± 0.003 | −0.0012 | −0.99 |
| 170 | −1.01 ± 0.00 | 0.000 ± 0.000 | −0.0015 | −0.99 |
| 145 | −1.01 ± 0.00 | 0.005 ± 0.005 | −0.0017 | −0.99 |
| 125 | −1.02 ± 0.00 | 0.000 ± 0.000 | −0.0019 | −1.00 |
| 105 | −1.02 ± 0.00 | 0.000 ± 0.000 | −0.0021 | −1.00 |
| 90 | −1.02 ± 0.00 | 0.000 ± 0.000 | −0.0021 | −1.00 |
| 75 | −1.02 ± 0.00 | 0.016 ± 0.016 | −0.0022 | −1.01 |
| 62 | −1.02 ± 0.00 | 0.000 ± 0.000 | −0.0024 | −1.01 |
| 50 | −1.02 ± 0.00 | 0.000 ± 0.000 | −0.0024 | −1.01 |
| 40 | −1.02 ± 0.00 | 0.000 ± 0.000 | −0.0024 | −1.01 |

Order of Ca/Sc in those boxes. α is the Warren–Cowley parameter of a shell, with its number of neighbours: negative where unlike neighbours are commoner than by chance. The strongest wave's share of the occupations' variance, and the correlation beyond a quarter of the box along each axis (a root mean square), are near 0 without long-range order. Both leave out the order that comes from each element's preference for kinds of site, which the next table has, so they are also 0 in a crystal that is fully ordered in that way
| T (K) | α at 3.44 Å (0.8) | α at 3.88 Å (3.6) | α at 4.21 Å (0.4) | α at 4.38 Å (0.4) | α at 4.83 Å (2.4) | Strongest wave | Far along a | Far along b | Far along c |
| --- | --- | --- | --- | --- | --- | --- | --- | --- | --- |
| 40000 | −0.029 | −0.006 | 0.000 | −0.011 | −0.002 | 0.013 | 0.02 | 0.02 | 0.02 |
| 16000 | −0.067 | −0.013 | 0.021 | −0.033 | −0.006 | 0.012 | 0.02 | 0.02 | 0.02 |
| 9000 | −0.137 | −0.025 | 0.056 | −0.060 | 0.002 | 0.012 | 0.02 | 0.02 | 0.02 |
| 6000 | −0.215 | −0.029 | 0.097 | −0.106 | 0.024 | 0.012 | 0.02 | 0.02 | 0.02 |
| 4000 | −0.341 | −0.027 | 0.178 | −0.182 | 0.085 | 0.011 | 0.02 | 0.02 | 0.02 |
| 3000 | −0.480 | −0.014 | 0.284 | −0.283 | 0.163 | 0.010 | 0.02 | 0.02 | 0.02 |
| 2400 | −0.603 | 0.004 | 0.393 | −0.399 | 0.249 | 0.009 | 0.01 | 0.02 | 0.02 |
| 2216 | −0.647 | 0.013 | 0.436 | −0.456 | 0.287 | 0.008 | 0.01 | 0.01 | 0.01 |
| 2131 | −0.669 | 0.018 | 0.460 | −0.477 | 0.305 | 0.008 | 0.01 | 0.01 | 0.01 |
| 2045 | −0.696 | 0.022 | 0.487 | −0.508 | 0.324 | 0.008 | 0.01 | 0.01 | 0.01 |
| 2000 | −0.710 | 0.025 | 0.499 | −0.525 | 0.334 | 0.007 | 0.01 | 0.01 | 0.01 |
| 1960 | −0.723 | 0.027 | 0.514 | −0.540 | 0.345 | 0.007 | 0.01 | 0.01 | 0.01 |
| 1875 | −0.750 | 0.033 | 0.542 | −0.576 | 0.367 | 0.007 | 0.01 | 0.01 | 0.01 |
| 1790 | −0.776 | 0.037 | 0.572 | −0.607 | 0.388 | 0.006 | 0.01 | 0.01 | 0.01 |
| 1700 | −0.806 | 0.042 | 0.607 | −0.649 | 0.413 | 0.006 | 0.01 | 0.01 | 0.01 |
| 1619 | −0.834 | 0.047 | 0.640 | −0.687 | 0.436 | 0.005 | 0.01 | 0.01 | 0.01 |
| 1534 | −0.862 | 0.052 | 0.671 | −0.723 | 0.458 | 0.005 | 0.01 | 0.01 | 0.01 |
| 1450 | −0.889 | 0.056 | 0.707 | −0.765 | 0.482 | 0.005 | 0.01 | 0.01 | 0.01 |
| 1364 | −0.918 | 0.060 | 0.747 | −0.810 | 0.506 | 0.004 | 0.01 | 0.01 | 0.01 |
| 1200 | −0.971 | 0.067 | 0.818 | −0.889 | 0.551 | 0.003 | 0.01 | 0.01 | 0.01 |
| 1050 | −1.010 | 0.071 | 0.878 | −0.956 | 0.586 | 0.002 | 0.00 | 0.00 | 0.00 |
| 900 | −1.044 | 0.073 | 0.930 | −1.012 | 0.616 | 0.001 | 0.00 | 0.00 | 0.00 |
| 780 | −1.060 | 0.074 | 0.958 | −1.041 | 0.631 | 0.001 | 0.00 | 0.00 | 0.00 |
| 680 | −1.070 | 0.074 | 0.972 | −1.055 | 0.638 | 0.000 | 0.00 | 0.00 | 0.00 |
| 600 | −1.075 | 0.074 | 0.984 | −1.067 | 0.644 | 0.000 | 0.00 | 0.00 | 0.00 |
| 520 | −1.078 | 0.074 | 0.989 | −1.072 | 0.647 | 0.000 | 0.00 | 0.00 | 0.00 |
| 450 | −1.080 | 0.074 | 0.993 | −1.076 | 0.649 | 0.000 | 0.00 | 0.00 | 0.00 |
| 390 | −1.081 | 0.074 | 0.994 | −1.077 | 0.650 | 0.000 | 0.00 | 0.00 | 0.00 |
| 340 | −1.082 | 0.074 | 0.995 | −1.078 | 0.650 | 0.000 | 0.00 | 0.00 | 0.00 |
| 300 | −1.082 | 0.074 | 0.996 | −1.079 | 0.651 | 0.000 | 0.00 | 0.00 | 0.00 |
| 260 | −1.083 | 0.074 | 0.997 | −1.080 | 0.651 | 0.000 | 0.00 | 0.00 | 0.00 |
| 225 | −1.083 | 0.074 | 0.998 | −1.081 | 0.652 | 0.000 | 0.00 | 0.00 | 0.00 |
| 195 | −1.083 | 0.074 | 0.998 | −1.081 | 0.652 | 0.000 | 0.00 | 0.00 | 0.00 |
| 170 | −1.083 | 0.074 | 0.999 | −1.082 | 0.652 | 0.000 | 0.00 | 0.00 | 0.00 |
| 145 | −1.083 | 0.074 | 0.999 | −1.082 | 0.652 | 0.000 | 0.00 | 0.00 | 0.00 |
| 125 | −1.083 | 0.074 | 0.999 | −1.083 | 0.652 | 0.000 | 0.00 | 0.00 | 0.00 |
| 105 | −1.083 | 0.074 | 1.000 | −1.083 | 0.653 | 0.000 | 0.00 | 0.00 | 0.00 |
| 90 | −1.083 | 0.074 | 1.000 | −1.083 | 0.653 | 0.000 | 0.00 | 0.00 | 0.00 |
| 75 | −1.083 | 0.074 | 1.000 | −1.083 | 0.653 | 0.000 | 0.00 | 0.00 | 0.00 |
| 62 | −1.083 | 0.074 | 1.000 | −1.083 | 0.653 | 0.000 | 0.00 | 0.00 | 0.00 |
| 50 | −1.083 | 0.074 | 1.000 | −1.083 | 0.653 | 0.000 | 0.00 | 0.00 | 0.00 |
| 40 | −1.083 | 0.074 | 1.000 | −1.083 | 0.653 | 0.000 | 0.00 | 0.00 | 0.00 |

The three sizes side by side, as 6×4×2 / 6×6×4 / 12×6×6 cells, with about 2667 / 426 / 71 kept sweeps at each temperature. A larger box whose energy stays above a smaller one's may have fallen out of equilibrium, and its entropy is then too high
| T (K) | Energy (meV/atom) | Heat capacity (k per shared site) | Strongest wave of Ca/Sc |
| --- | --- | --- | --- |
| 40000 | 28.85 / 28.94 / 28.92 | 0.00 / 0.00 / 0.00 | 0.08 / 0.03 / 0.01 |
| 16000 | 27.11 / 27.22 / 27.20 | 0.01 / 0.01 / 0.01 | 0.08 / 0.03 / 0.01 |
| 9000 | 24.67 / 24.75 / 24.76 | 0.04 / 0.04 / 0.04 | 0.08 / 0.03 / 0.01 |
| 6000 | 21.76 / 21.83 / 21.82 | 0.09 / 0.09 / 0.09 | 0.08 / 0.03 / 0.01 |
| 4000 | 17.37 / 17.41 / 17.51 | 0.18 / 0.19 / 0.18 | 0.07 / 0.03 / 0.01 |
| 3000 | 13.36 / 13.45 / 13.40 | 0.29 / 0.28 / 0.30 | 0.07 / 0.03 / 0.01 |
| 2400 | 9.92 / 10.00 / 10.04 | 0.37 / 0.37 / 0.35 | 0.06 / 0.02 / 0.01 |
| 2216 | 8.66 / 8.78 / 8.78 | 0.40 / 0.39 / 0.38 | 0.05 / 0.02 / 0.01 |
| 2131 | 8.10 / 8.14 / 8.19 | 0.41 / 0.43 / 0.41 | 0.05 / 0.02 / 0.01 |
| 2045 | 7.44 / 7.56 / 7.57 | 0.43 / 0.43 / 0.39 | 0.05 / 0.02 / 0.01 |
| 2000 | 7.13 / 7.19 / 7.22 | 0.43 / 0.43 / 0.44 | 0.05 / 0.02 / 0.01 |
| 1960 | 6.77 / 6.90 / 6.92 | 0.43 / 0.44 / 0.41 | 0.04 / 0.02 / 0.01 |
| 1875 | 6.15 / 6.24 / 6.25 | 0.45 / 0.44 / 0.42 | 0.04 / 0.02 / 0.01 |
| 1790 | 5.52 / 5.58 / 5.60 | 0.44 / 0.46 / 0.46 | 0.04 / 0.02 / 0.01 |
| 1700 | 4.84 / 4.88 / 4.90 | 0.46 / 0.45 / 0.44 | 0.04 / 0.02 / 0.01 |
| 1619 | 4.15 / 4.23 / 4.24 | 0.46 / 0.45 / 0.44 | 0.03 / 0.01 / 0.01 |
| 1534 | 3.51 / 3.56 / 3.63 | 0.44 / 0.46 / 0.44 | 0.03 / 0.01 / 0.01 |
| 1450 | 2.82 / 2.93 / 2.98 | 0.44 / 0.43 / 0.42 | 0.03 / 0.01 / 0.00 |
| 1364 | 2.21 / 2.34 / 2.34 | 0.42 / 0.44 / 0.39 | 0.02 / 0.01 / 0.00 |
| 1200 | 1.12 / 1.17 / 1.22 | 0.38 / 0.37 / 0.33 | 0.02 / 0.01 / 0.00 |
| 1050 | 0.21 / 0.32 / 0.39 | 0.30 / 0.28 / 0.22 | 0.01 / 0.00 / 0.00 |
| 900 | −0.42 / −0.37 / −0.27 | 0.21 / 0.20 / 0.13 | 0.00 / 0.00 / 0.00 |
| 780 | −0.80 / −0.63 / −0.60 | 0.10 / 0.15 / 0.06 | 0.00 / 0.00 / 0.00 |
| 680 | −0.92 / −0.90 / −0.75 | 0.06 / 0.05 / 0.03 | 0.00 / 0.00 / 0.00 |
| 600 | −0.99 / −0.98 / −0.87 | 0.02 / 0.02 / 0.03 | 0.00 / 0.00 / 0.00 |
| 520 | −1.00 / −1.01 / −0.92 | 0.02 / 0.02 / 0.01 | 0.00 / 0.00 / 0.00 |
| 450 | −1.02 / −1.02 / −0.96 | 0.00 / 0.00 / 0.01 | 0.00 / 0.00 / 0.00 |
| 390 | −1.02 / −1.02 / −0.97 | 0.00 / 0.00 / 0.00 | 0.00 / 0.00 / 0.00 |
| 340 | −1.02 / −1.02 / −0.98 | 0.00 / 0.00 / 0.00 | 0.00 / 0.00 / 0.00 |
| 300 | −1.02 / −1.02 / −0.99 | 0.00 / 0.00 / 0.00 | 0.00 / 0.00 / 0.00 |
| 260 | −1.02 / −1.02 / −1.00 | 0.00 / 0.00 / 0.01 | 0.00 / 0.00 / 0.00 |
| 225 | −1.02 / −1.02 / −1.01 | 0.00 / 0.00 / 0.00 | 0.00 / 0.00 / 0.00 |
| 195 | −1.02 / −1.02 / −1.01 | 0.00 / 0.00 / 0.01 | 0.00 / 0.00 / 0.00 |
| 170 | −1.02 / −1.02 / −1.01 | 0.00 / 0.00 / 0.00 | 0.00 / 0.00 / 0.00 |
| 145 | −1.02 / −1.02 / −1.01 | 0.00 / 0.00 / 0.00 | 0.00 / 0.00 / 0.00 |
| 125 | −1.02 / −1.02 / −1.02 | 0.00 / 0.00 / 0.00 | 0.00 / 0.00 / 0.00 |
| 105 | −1.02 / −1.02 / −1.02 | 0.00 / 0.00 / 0.00 | 0.00 / 0.00 / 0.00 |
| 90 | −1.02 / −1.02 / −1.02 | 0.00 / 0.00 / 0.00 | 0.00 / 0.00 / 0.00 |
| 75 | −1.02 / −1.02 / −1.02 | 0.00 / 0.00 / 0.02 | 0.00 / 0.00 / 0.00 |
| 62 | −1.02 / −1.02 / −1.02 | 0.00 / 0.00 / 0.00 | 0.00 / 0.00 / 0.00 |
| 50 | −1.02 / −1.02 / −1.02 | 0.00 / 0.00 / 0.00 | 0.00 / 0.00 / 0.00 |
| 40 | −1.02 / −1.02 / −1.02 | 0.00 / 0.00 / 0.00 | 0.00 / 0.00 / 0.00 |
